# Adsorption in HSE06 for S13: Ba4Ti3Si3

Its self-consistent runs, the preliminary ones and those for corrections included. Energies and band edges depend on the cutoff and k-points, and different programs and functionals share no zero. A gap that is reported also takes in k-points off these meshes
| Program | Functional | Cutoff (eV) | Cell | Å³/atom | k-points | Energy (eV) | Band edges on its mesh (eV) | Pressure (GPa) | Largest force (eV/Å) |
| --- | --- | --- | --- | --- | --- | --- | --- | --- | --- |
| Our DFT code | r2scan+rvv10 | 500 | Ba24Ti18Si18 | 30.989 | 4 | −199676.66495 |  | −0.054 | 0.0531 |
| Our DFT code | r2scan+rvv10 | 500 | Ba24Ti18Si18 | 31.385 | 16 | −199676.89869 |  | −0.000 | 0.0028 |
| Our DFT code | r2scan+rvv10 | 500 | Ba24Ti18Si18 | 31.385 | 16 | −199676.89924 |  | −0.000 | 0.0031 |
| Our DFT code | r2scan+rvv10 | 500 | Ba24Ti18Si18 | 31.385 | 31 | −199676.90119 |  | −0.001 | 0.0065 |
| Our DFT code | r2scan+rvv10 | 500 | Ba24Si18Ti18 | 50.889 | 8 | −199672.76882 |  | −0.026 | 0.2270 |
| Our DFT code | r2scan+rvv10 | 500 | Ba24Si18Ti18H1 | 50.055 | 4 | −199689.66939 |  | −0.053 | 0.2884 |
| Our DFT code | r2scan+rvv10 | 500 | Ba24Si18Ti18 | 50.889 | 4 | −199672.77537 |  | −0.026 | 0.2358 |
| Our DFT code | r2scan+rvv10 | 500 | Ba24Si18Ti18H1 | 50.055 | 4 | −199689.38314 |  | −0.027 | 0.2359 |
| Our DFT code | r2scan+rvv10 | 500 | Ba24Si18Ti18 | 50.889 | 4 | −199672.79434 |  | −0.029 | 0.2357 |
| Our DFT code | r2scan+rvv10 | 500 | Ba24Si18Ti18H1 | 50.055 | 4 | −199689.47263 |  | −0.007 | 0.2271 |
| Our DFT code | r2scan+rvv10 | 500 | Ba24Si18Ti18H1 | 50.055 | 4 | −199689.45271 |  | −0.009 | 0.2483 |
| Our DFT code | r2scan+rvv10 | 500 | Ba24Si18Ti18H1 | 50.055 | 4 | −199689.34674 |  | −0.045 | 0.2369 |
| Our DFT code | r2scan+rvv10 | 500 | Ba24Si18Ti18H1 | 50.055 | 4 | −199689.37480 |  | −0.030 | 0.2365 |
| Our DFT code | r2scan+rvv10 | 500 | Ba24Si18Ti18H1 | 50.055 | 6 | −199689.68151 |  | −0.056 | 0.2765 |
| Our DFT code | r2scan+rvv10 | 500 | Ba24Si18Ti18 | 50.889 | 6 | −199672.77257 |  | −0.025 | 0.2288 |
| Our DFT code | r2scan+rvv10 | 500 | Ba24Si18Ti18H1 | 50.055 | 6 | −199689.48131 |  | −0.018 | 0.2253 |
| Our DFT code | r2scan+rvv10 | 500 | Ba24Si18Ti18H1 | 50.055 | 14 | −199689.68151 |  | −0.058 | 0.2724 |
| Our DFT code | r2scan+rvv10 | 500 | Ba24Si18Ti18 | 50.889 | 14 | −199672.76499 |  | −0.026 | 0.2265 |
| Our DFT code | r2scan+rvv10 | 500 | Ba24Si18Ti18 | 50.889 | 6 | −199672.77316 |  | −0.023 | 0.2277 |
| Our DFT code | r2scan+rvv10 | 500 | H2 | 975.000 | 1 | −31.80139 | −10.7587 0.1264 | 0.000 | 0.0089 |
| Our DFT code | hse06+d4 | 420 | Ba24Si18Ti18 | 50.889 | 4 | −199368.79401 |  |  | 1.7243 |
| Our DFT code | hse06+d4 | 420 | Ba24Si18Ti18H1 | 50.055 | 4 | −199385.68700 |  |  | 0.2917 |
| Our DFT code | r2scan+rvv10 | 500 | Ba24Si18Ti18H1 | 50.055 | 4 | −199689.67462 |  |  | 0.2807 |
| Our DFT code | r2scan+rvv10 | 500 | Ba24Si18Ti18H1 | 50.055 | 14 | −199689.68151 |  |  | 0.2724 |
| Our DFT code | r2scan+rvv10 | 500 | Ba24Si18Ti18 | 50.889 | 4 | −199672.77537 |  |  | 0.2358 |
| Our DFT code | r2scan+rvv10 | 500 | Ba24Si18Ti18 | 50.889 | 14 | −199672.76499 |  |  | 0.2265 |
| Our DFT code | hse06+d4 | 420 | Ba24Si18Ti18H1 | 50.055 | 4 | −199385.50342 |  |  | 0.5426 |
| Our DFT code | r2scan+rvv10 | 500 | Ba24Si18Ti18H1 | 50.055 | 4 | −199689.49147 |  |  | 0.2333 |
| Our DFT code | r2scan+rvv10 | 500 | Ba24Si18Ti18H1 | 50.055 | 14 | −199689.47681 |  |  | 0.2231 |
| Our DFT code | hse06+d4 | 420 | H2 | 975.000 | 1 | −31.79663 | −11.5705 −0.0797 |  | 0.1289 |
